# A search for the first reaction for S1: Mg3TeI10

Its self-consistent runs, the preliminary ones and those for corrections included. Energies and band edges depend on the cutoff and k-points, and different programs and functionals share no zero
| Program | Functional | Cutoff (eV) | Cell | Å³/atom | k-points | Energy (eV) | Pressure (GPa) | Largest force (eV/Å) |
| --- | --- | --- | --- | --- | --- | --- | --- | --- |
| VASP | r2scan+rvv10 (spin) | 500 | Mg1I2 | 36.276 | 12 | −56.35275 |  | 0.0445 |
| VASP | r2scan+rvv10 | 600 | Mg1I2 | 34.425 | 7 | −56.37013 | −0.008 | 0.0004 |
| VASP | r2scan+rvv10 | 600 | Mg1I2 | 34.425 | 31 | −56.37313 | −0.014 | 0.0041 |
| VASP | r2scan+rvv10 (spin) | 500 | Mg2Te2I12 | 41.966 | 4 | −359.17199 |  | 0.0380 |
| VASP | r2scan+rvv10 | 600 | Mg2Te2I12 | 39.559 | 4 | −359.27643 | −0.004 | 0.0014 |
| VASP | r2scan+rvv10 | 600 | Mg2Te2I12 | 39.559 | 13 | −359.29646 | −0.024 | 0.0198 |
| VASP | r2scan+rvv10 (spin) | 500 | In2P6 | 20.422 | 8 | −98.84855 |  | 0.1551 |
| VASP | r2scan+rvv10 | 600 | In2P6 | 20.115 | 12 | −98.85451 | 0.005 | 0.0146 |
| VASP | r2scan+rvv10 | 600 | In2P6 | 20.115 | 43 | −98.89200 | −0.147 | 0.0303 |
| VASP | r2scan+rvv10 (spin) | 500 | In1P1 | 25.702 | 10 | −31.77505 |  | 0.0000 |
| VASP | r2scan+rvv10 | 600 | In1P1 | 25.498 | 10 | −31.77584 | −0.017 | 0.0000 |
| VASP | r2scan+rvv10 | 600 | In1P1 | 25.498 | 20 | −31.80353 | −0.022 | 0.0000 |
| VASP | r2scan+rvv10 (spin) | 500 | In2P2 | 25.713 | 10 | −63.55590 |  | 0.0215 |
| VASP | r2scan+rvv10 | 600 | In2P2 | 25.526 | 8 | −63.48543 | −0.017 | 0.0019 |
| VASP | r2scan+rvv10 | 600 | In2P2 | 25.526 | 24 | −63.59063 | −0.102 | 0.0182 |
| VASP | r2scan+rvv10 (spin) | 500 | In1P1 | 20.687 | 10 | −31.31084 |  | 0.0000 |
| VASP | r2scan+rvv10 | 600 | In1P1 | 20.554 | 22 | −31.34427 | −0.018 | 0.0000 |
| VASP | r2scan+rvv10 | 600 | In1P1 | 20.554 | 104 | −31.33433 | −0.075 | 0.0000 |
| VASP | r2scan+rvv10 (spin) | 500 | In2I6 | 41.817 | 10 | −195.37711 |  | 0.0607 |
| VASP | r2scan+rvv10 | 600 | In2I6 | 39.795 | 6 | −195.40603 | 0.000 | 0.0162 |
| VASP | r2scan+rvv10 | 600 | In2I6 | 39.795 | 24 | −195.42693 | −0.042 | 0.0293 |
| VASP | r2scan+rvv10 (spin) | 500 | Te4I4 | 41.315 | 10 | −198.98969 |  | 0.1679 |
| VASP | r2scan+rvv10 | 600 | Te4I4 | 39.146 | 8 | −199.06549 | −0.005 | 0.0024 |
| VASP | r2scan+rvv10 | 600 | Te4I4 | 39.146 | 41 | −199.08657 | −0.036 | 0.0315 |
